# A shear to the peak of the stress for S1: Zr2Si3Se9O

Its self-consistent runs, the preliminary ones and those for corrections included. Energies and band edges depend on the cutoff and k-points, and different programs and functionals share no zero. A gap that is reported also takes in k-points off these meshes
| Program | Functional | Cutoff (eV) | Cell | Å³/atom | k-points | Energy (eV) | Band edges on its mesh (eV) | Pressure (GPa) | Largest force (eV/Å) |
| --- | --- | --- | --- | --- | --- | --- | --- | --- | --- |
| Our DFT code | r2scan+rvv10 | 500 | Zr6Si9O3Se27 | 25.937 | 9 | −180530.76153 | 6.3997 6.9446 | −0.000 | 0.0020 |
| Our DFT code | r2scan+rvv10 | 500 | Zr6Si9O3Se27 | 25.937 | 34 | −180530.76474 | 6.3991 6.9448 | −0.003 | 0.0041 |
| Our DFT code | r2scan+rvv10 | 500 | Zr6Si9O3Se27 | 25.937 | 16 | −180530.76612 | 6.3980 6.9647 | −0.004 | 0.0055 |
| Our DFT code | r2scan+rvv10 | 500 | Zr6Si9O3Se27 | 25.937 | 14 | −180530.75693 | 6.4006 6.9413 | 0.021 | 0.0017 |
| Our DFT code | r2scan+rvv10 | 500 | Zr6Si9O3Se27 | 26.197 | 14 | −180530.75138 | 6.2783 6.8254 | −0.109 | 0.0008 |
| Our DFT code | r2scan+rvv10 | 500 | Zr6Si9O3Se27 | 26.197 | 14 | −180530.70777 | 6.2015 6.8417 | −0.481 | 0.0013 |
| Our DFT code | r2scan+rvv10 | 500 | Zr6Si9O3Se27 | 26.197 | 14 | −180530.75131 | 6.2800 6.8220 | −0.100 | 0.0013 |
| Our DFT code | r2scan+rvv10 | 500 | Zr6Si9O3Se27 | 25.983 | 14 | −180530.75710 | 6.3793 6.9204 | −0.002 | 0.0007 |
| Our DFT code | r2scan+rvv10 | 500 | Zr6Si9O3Se27 | 26.120 | 14 | −180530.70272 | 6.3207 6.8512 | 0.008 | 0.0007 |
| Our DFT code | r2scan+rvv10 | 500 | Zr6Si9O3Se27 | 26.133 | 14 | −180530.70272 | 6.3142 6.8454 | −0.000 | 0.0008 |
| Our DFT code | r2scan+rvv10 | 500 | Zr6Si9O3Se27 | 26.333 | 14 | −180530.58081 | 6.2305 6.7524 | −0.009 | 0.0017 |
| Our DFT code | r2scan+rvv10 | 500 | Zr6Si9O3Se27 | 26.307 | 14 | −180530.58167 | 6.2413 6.7646 | −0.006 | 0.0005 |
| Our DFT code | r2scan+rvv10 | 500 | Zr6Si9O3Se27 | 26.298 | 14 | −180530.58162 | 6.2461 6.7690 | 0.000 | 0.0008 |
| Our DFT code | r2scan+rvv10 | 500 | Zr6Si9O3Se27 | 26.463 | 14 | −180530.47645 | 6.1670 6.6932 | −0.048 | 0.0007 |
| Our DFT code | r2scan+rvv10 | 500 | Zr6Si9O3Se27 | 26.348 | 14 | −180530.48436 | 6.2160 6.7472 | −0.035 | 0.0006 |
| Our DFT code | r2scan+rvv10 | 500 | Zr6Si9O3Se27 | 25.978 | 14 | −180530.50611 | 6.3913 6.9190 | −0.013 | 0.0006 |
| Our DFT code | r2scan+rvv10 | 500 | Zr6Si9O3Se27 | 25.711 | 14 | −180530.50447 | 6.5245 7.0439 | 0.047 | 0.0012 |
| Our DFT code | r2scan+rvv10 | 500 | Zr6Si9O3Se27 | 25.897 | 14 | −180530.50774 | 6.4315 6.9567 | −0.003 | 0.0017 |
| Our DFT code | r2scan+rvv10 | 500 | Zr6Si9O3Se27 | 25.886 | 14 | −180530.50780 | 6.4367 6.9617 | −0.001 | 0.0009 |
| Our DFT code | r2scan+rvv10 | 500 | Zr6Si9O3Se27 | 26.215 | 14 | −180530.64460 | 6.2805 6.8067 | 0.005 | 0.0011 |
| Our DFT code | r2scan+rvv10 | 500 | Zr6Si9O3Se27 | 26.228 | 14 | −180530.64460 | 6.2750 6.8010 | 0.001 | 0.0017 |
| Our DFT code | r2scan+rvv10 | 500 | Zr6Si9O3Se27 | 26.380 | 14 | −180530.52381 | 6.2088 6.7306 | −0.017 | 0.0012 |
| Our DFT code | r2scan+rvv10 | 500 | Zr6Si9O3Se27 | 26.339 | 14 | −180530.52468 | 6.2270 6.7498 | −0.005 | 0.0013 |
| Our DFT code | r2scan+rvv10 | 500 | Zr6Si9O3Se27 | 26.323 | 14 | −180530.52501 | 6.2341 6.7571 | −0.001 | 0.0011 |
| Our DFT code | r2scan+rvv10 | 500 | Zr6Si9O3Se27 | 26.180 | 14 | −180530.67496 | 6.2946 6.8229 | 0.002 | 0.0008 |
